# Molecular dynamics: survival, melting and thermal motion: SrCoCu3O4, polymorph S134

The nominal charges in SrCoCu3O4 are Sr +2, Co +3, Cu +1 and O -2.

Heating polymorph S134 at 20 K/ps and zero pressure in the learned potential (216 atoms, classical nuclei, and no surface, so a crystal superheats); ± is the standard error over runs, or half the step between readings if larger
run   mean order stays under 0.25 (K)  all atoms flow (K)  run ended (K)
1     1640                             1640                1840, flowing
2     1640                             1640                1840, flowing
3     1640                             1640                1840, flowing
mean  1640 ± 20                        1640 ± 20

The melt less the crystal, both at 1160 K; ± is from five blocks of 8 ps in all, doubled for their correlation, and leaves out slower swings of the melt, which may not have settled in so short a run
enthalpy, the heat of melting (meV/atom)  86 ± 11
change of volume (Å³/atom)                -0.06 ± 0.12

A slab of the crystal beside its melt, which began as a third of the box, 40 ps at each temperature after 4 ps of settling; the rise is between the run's first and last 6 ps, so it misses what melted sooner and can be small where the slab has gone; ± is from the enthalpy's scatter, allowing for its correlation; only growth shows that a run is below the melting point, since a slab can stand this long above it
T (K)  enthalpy's rise (% of the heat of melting)  slab's atoms still in place, steadiest element (%)  melt on the lattice (%)
940    -8 ± 6                                      92                                                  4 to 6
1060   -4 ± 5                                      90                                                  4 to 5
1180   -5 ± 6                                      83                                                  5 to 2
1290   23 ± 9                                      67                                                  4 to 2
1410   36 ± 7                                      10                                                  3 to 5
1530   31 ± 9                                      3                                                   3 to 3

Fixed temperatures, 50 ps each; ± is from five blocks; the enthalpy is from the crystal at rest; order is 1 at rest, and falls to 0 in a liquid but also where whole layers slide or groups turn; moves are over the last 40 ps, after settling; relaxed is the last frame at 0 K against the start
T set (K)  found (K)  enthalpy (meV/atom)  V (Å³/atom)     mean order  elements' order  atoms beyond 2 Å, 6 Å (%)  relaxed (meV/atom)
300        298        78.1 ± 0.5           14.723 ± 0.016  0.96        0.95 to 0.98     0, 0                       0.0
525        525        139.4 ± 1.0          14.805 ± 0.009  0.91        0.90 to 0.96     0, 0                       0.0
750        739        195.7 ± 2.8          14.583 ± 0.072  0.86        0.78 to 0.97     0, 0                       -5.2
950        946        257.7 ± 2.4          14.627 ± 0.044  0.82        0.74 to 0.95     0, 0                       -2.3
1175       1160       322.3 ± 2.7          14.810 ± 0.050  0.76        0.68 to 0.92     0, 0                       0.2

Straight lines through the runs set at 300 and 525 K, against the temperatures found
volume expansion (10⁻⁶/K)  24 ± 5
heat capacity (k/atom)     3.13 ± 0.06

In polymorph S134 the volume had not settled at fixed temperature: over the 20 ps in which it was averaged, it drifted by −3.1% at 750 K. So that run's volume and enthalpy aren't equilibrium values, which the ± doesn't cover. The crystal's shorter run for comparison with its melt may be unsettled too, which the ± of the changes in enthalpy and volume on melting don't cover.

Motion with no defects put in: the thermal factor B at 300 K, which is 8π² times an atom's variance along one direction, among those that kept to one site; and the moves from start to end of 40 ps at 1175 K; D is an upper limit where under two atoms went 6 Å
element  B (Å²)       atoms in B  atoms beyond 2 Å  beyond 6 Å  D (cm²/s)
O        1.05 ± 0.02  96          0 of 96           0           not resolved
Co       0.73 ± 0.02  24          0 of 24           0           not resolved
Cu       1.06 ± 0.02  72          0 of 72           0           not resolved
Sr       1.04 ± 0.03  24          0 of 24           0           not resolved

Wall time and hardware
Molecular dynamics (heating, beside the melt, fixed temperatures, with vacancies) in the learned potential, 216 to 648 atoms, 739789 configurations: 3013 s on one NVIDIA H100 shared with up to 1 other run


